# A search for the easiest hydrolysis for F1-1: K5Mn5Se3Br9

Its self-consistent runs, the preliminary ones and those for corrections included. Energies and band edges depend on the cutoff and k-points, and different programs and functionals share no zero
| Program | Functional | Cutoff (eV) | Cell | Å³/atom | k-points | Energy (eV) | Pressure (GPa) | Largest force (eV/Å) |
| --- | --- | --- | --- | --- | --- | --- | --- | --- |
| VASP | r2scan+rvv10 (spin) | 500 | Mn2Se2 | 20.629 | 10 | −63.75210 |  | 0.0000 |
| VASP | r2scan+rvv10 (spin) | 600 | Mn2Se2 | 20.447 | 10 | −63.77496 | 0.106 | 0.0000 |
| VASP | r2scan+rvv10 (spin) | 600 | Mn2Se2 | 20.380 | 21 | −63.79123 | 0.049 | 0.0000 |
| VASP | r2scan+rvv10 (spin) | 500 | Mn2Se2 | 20.380 | 30 | −64.11604 |  | 0.0000 |
| VASP | r2scan+rvv10 (spin) | 500 | Mn2Se2 | 20.380 | 30 | −63.77420 |  | 0.0000 |
| VASP | r2scan+rvv10 (spin) | 500 | Mn4Se4 | 20.380 | 55 | −127.95831 |  | 0.1312 |
| VASP | r2scan+rvv10 (spin) | 500 | Mn2Se2 | 20.380 | 50 | −63.77417 |  | 0.0000 |
| VASP | r2scan+rvv10 (spin) | 500 | Mn4Se4 | 20.380 | 39 | −127.89811 |  | 0.0191 |
| VASP | r2scan+rvv10 (spin) | 500 | Mn4Se4 | 20.380 | 39 | −128.01638 |  | 0.0714 |
| VASP | r2scan+rvv10 (spin) | 600 | Mn2Se2 | 19.524 | 8 | −64.12180 | 0.080 | 0.0000 |
| VASP | r2scan+rvv10 (spin) | 600 | Mn2Se2 | 19.524 | 30 | −64.17398 | −0.031 | 0.0000 |
| VASP | r2scan+rvv10 (spin) | 500 | K4Mn4Br12 | 28.958 | 5 | −284.58153 |  | 0.0413 |
| VASP | r2scan+rvv10 (spin) | 600 | K4Mn4Br12 | 27.888 | 4 | −284.69093 | 0.003 | 0.0023 |
| VASP | r2scan+rvv10 (spin) | 500 | K4Mn4Br12 | 27.888 | 5 | −284.64374 |  | 0.0125 |
| VASP | r2scan+rvv10 (spin) | 500 | K4Mn4Br12 | 27.888 | 5 | −284.64651 |  | 0.0053 |
| VASP | r2scan+rvv10 (spin) | 500 | K4Mn4Br12 | 27.888 | 5 | −284.65031 |  | 0.0062 |
| VASP | r2scan+rvv10 (spin) | 600 | K4Mn4Br12 | 27.888 | 16 | −284.70297 | 0.014 | 0.0050 |
| VASP | r2scan+rvv10 (spin) | 500 | K8Mn2Br12 | 32.987 | 4 | −293.40347 |  | 0.0446 |
| VASP | r2scan+rvv10 (spin) | 600 | K8Mn2Br12 | 31.627 | 2 | −293.50668 | −0.000 | 0.0014 |
| VASP | r2scan+rvv10 (spin) | 500 | K8Mn2Br12 | 31.627 | 4 | −293.47887 |  | 0.0069 |
| VASP | r2scan+rvv10 (spin) | 500 | K8Mn2Br12 | 31.627 | 4 | −293.47726 |  | 0.0062 |
| VASP | r2scan+rvv10 (spin) | 600 | K8Mn2Br12 | 31.627 | 8 | −293.51978 | 0.015 | 0.0048 |
| VASP | r2scan+rvv10 | 600 | O1H2 | 650.000 | 1 | −15.06425 | −0.002 | 0.0013 |
| VASP | r2scan+rvv10 | 600 | O1H2 | 650.000 | 1 | −15.06427 | −0.002 | 0.0012 |
| VASP | r2scan+rvv10 | 600 | H1Br1 | 975.000 | 1 | −16.70240 | −0.000 | 0.0005 |
| VASP | r2scan+rvv10 (spin) | 500 | K1Br1 | 36.099 | 8 | −25.18646 |  | 0.0000 |
| VASP | r2scan+rvv10 | 600 | K1Br1 | 34.927 | 8 | −25.19224 | 0.014 | 0.0000 |
| VASP | r2scan+rvv10 | 600 | K1Br1 | 34.927 | 20 | −25.19265 | 0.019 | 0.0000 |
| VASP | r2scan+rvv10 (spin) | 500 | Mn2O2H2Br2 | 15.296 | 15 | −87.70847 |  | 0.0757 |
| VASP | r2scan+rvv10 (spin) | 600 | Mn2O2H2Br2 | 15.365 | 13 | −87.73738 | −0.006 | 0.0112 |
| VASP | r2scan+rvv10 (spin) | 500 | Mn2O2H2Br2 | 15.365 | 13 | −87.71613 |  | 0.0573 |
| VASP | r2scan+rvv10 (spin) | 500 | Mn2O2H2Br2 | 15.365 | 13 | −87.71052 |  | 0.0581 |
| VASP | r2scan+rvv10 (spin) | 500 | Mn4O4H4Br4 | 15.365 | 9 | −175.43492 |  | 0.0639 |
| VASP | r2scan+rvv10 (spin) | 500 | Mn2O2H2Br2 | 15.365 | 18 | −87.71061 |  | 0.0570 |
| VASP | r2scan+rvv10 (spin) | 500 | Mn4O4H4Br4 | 15.365 | 9 | −175.43140 |  | 0.0575 |
| VASP | r2scan+rvv10 (spin) | 600 | Mn2O2H2Br2 | 15.365 | 50 | −87.74429 | −0.164 | 0.0251 |
| VASP | r2scan+rvv10 (spin) | 500 | Mn16O24 | 10.415 | 4 | −453.12808 |  | 4.1524 |
| VASP | r2scan+rvv10 (spin) | 600 | Mn16O24 | 10.373 | 4 | −480.54114 | −0.032 | 0.0268 |
| VASP | r2scan+rvv10 (spin) | 500 | Mn16O24 | 10.373 | 7 | −478.94464 |  | 0.3847 |
| VASP | r2scan+rvv10 (spin) | 500 | Mn16O24 | 10.373 | 7 | −480.37011 |  | 0.0348 |
| VASP | r2scan+rvv10 (spin) | 500 | Mn16O24 | 10.373 | 14 | −479.34911 |  | 0.3767 |
| VASP | r2scan+rvv10 (spin) | 600 | Mn16O24 | 10.337 | 10 | −479.95963 | 0.014 | 0.0156 |
| VASP | r2scan+rvv10 (spin) | 600 | Mn16O24 | 10.373 | 11 | −480.52869 | −0.057 | 0.0256 |
| VASP | r2scan+rvv10 (spin) | 600 | Mn16O24 | 10.337 | 21 | −479.95970 | 0.007 | 0.0154 |
| VASP | r2scan+rvv10 (spin) | 500 | Mn1Se2 | 23.133 | 12 | −46.33498 |  | 0.1024 |
| VASP | r2scan+rvv10 (spin) | 600 | Mn1Se2 | 21.075 | 24 | −46.42053 | 0.019 | 0.0090 |
| VASP | r2scan+rvv10 (spin) | 600 | Mn1Se2 | 21.016 | 24 | −46.42048 | 0.023 | 0.0014 |
| VASP | r2scan+rvv10 (spin) | 500 | Mn2Se4 | 21.016 | 86 | −92.72500 |  | 0.0468 |
| VASP | r2scan+rvv10 (spin) | 500 | Mn1Se2 | 21.016 | 69 | −46.42783 |  | 0.0381 |
| VASP | r2scan+rvv10 (spin) | 500 | Mn1Se2 | 21.016 | 56 | −46.43066 |  | 0.0241 |
| VASP | r2scan+rvv10 (spin) | 500 | Mn2Se4 | 21.016 | 27 | −92.81028 |  | 0.0785 |
| VASP | r2scan+rvv10 (spin) | 500 | Mn1Se2 | 21.016 | 54 | −46.43150 |  | 0.0243 |
| VASP | r2scan+rvv10 (spin) | 500 | Mn2Se4 | 21.016 | 92 | −92.70565 |  | 0.0326 |
| VASP | r2scan+rvv10 (spin) | 600 | Mn1Se2 | 21.016 | 238 | −46.43953 | 0.047 | 0.0214 |
| VASP | r2scan+rvv10 (spin) | 500 | Mn1Se2 | 23.133 | 44 | −46.38756 |  | 0.0525 |
| VASP | r2scan+rvv10 (spin) | 500 | Mn2Se4 | 23.133 | 78 | −92.66646 |  | 0.1412 |
| VASP | r2scan+rvv10 (spin) | 500 | Mn1Se2 | 23.133 | 58 | −46.38562 |  | 0.0495 |
